# A swap for F2-1: YScAl16Hg2O28

Its self-consistent runs, the preliminary ones and those for corrections included. Energies and band edges depend on the cutoff and k-points, and different programs and functionals share no zero. A gap that is reported also takes in k-points off these meshes
| Program | Functional | Cutoff (eV) | Cell | Å³/atom | k-points | Energy (eV) | Band edges on its mesh (eV) | Pressure (GPa) | Largest force (eV/Å) |
| --- | --- | --- | --- | --- | --- | --- | --- | --- | --- |
| Our DFT code | r2scan+rvv10 | 500 | Y1Hg2Sc1Al16O28 | 10.428 | 14 | −58275.98541 | 7.6039 10.6921 | 0.241 | 0.0354 |
| Our DFT code | r2scan+rvv10 | 500 | Y1Hg2Sc1Al16O28 | 10.439 | 14 | −58275.98653 | 7.5937 10.6491 | −0.003 | 0.0066 |
| Our DFT code | r2scan+rvv10 | 500 | Y1Hg2Sc1Al16O28 | 10.439 | 38 | −58275.98653 | 7.6028 10.5380 | −0.003 | 0.0064 |
| Our DFT code | r2scan+rvv10 | 500 | Y2Hg4Sc2Al32O56 | 10.439 | 6 | −116551.54595 | 7.6154 10.6025 | 0.255 | 0.0251 |
| Our DFT code | r2scan+rvv10 (spin) | 500 | Y2Hg4Sc2Al32O56 | 10.439 | 6 | −116551.54595 | 7.6154 10.6025 | 0.255 | 0.0251 |
| Our DFT code | r2scan+rvv10 | 500 | Y2Hg4Al32Sc2O56 | 10.439 | 6 | −116551.38654 | 7.6513 10.6204 | 0.144 | 0.0205 |
| Our DFT code | r2scan+rvv10 (spin) | 500 | Y2Hg4Al32Sc2O56 | 10.439 | 6 | −116551.38654 | 7.6513 10.6204 | 0.143 | 0.0207 |
| Our DFT code | r2scan+rvv10 | 500 | Y2Hg4Sc2Al32O56 | 10.439 | 6 | −116551.27407 | 7.6963 10.3054 | −0.985 | 0.0063 |
| Our DFT code | r2scan+rvv10 (spin) | 500 | Y2Hg4Sc2Al32O56 | 10.439 | 6 | −116551.27407 | 7.6963 10.3054 | −0.985 | 0.0063 |
| Our DFT code | r2scan+rvv10 | 500 | Y1Hg2Sc1Al16O28 | 10.439 | 28 | −58275.98652 | 7.6071 10.5385 | −0.003 | 0.0064 |
| Our DFT code | r2scan+rvv10 | 500 | Y1Hg2Sc1Al16O28 | 10.439 | 14 | −58275.98653 | 7.5937 10.6491 |  |  |
| Our DFT code | r2scan+rvv10 | 500 | Y1Hg2Sc1Al16O28 | 10.439 | 10 | −58275.98589 | 7.6163 10.4784 | −0.003 | 0.0065 |
| Our DFT code | r2scan+rvv10 | 500 | Y2Hg4Sc2Al32O56 | 10.439 | 14 | −116551.54739 | 7.6137 10.6602 | 0.255 | 0.0256 |
| Our DFT code | r2scan+rvv10 | 500 | Y2Hg4Sc2Al32O56 | 10.439 | 6 | −116551.97154 | 7.6215 10.4755 | 0.001 | 0.0204 |
| Our DFT code | r2scan+rvv10 | 500 | Y2Al32Hg4Sc2O56 | 10.439 | 6 | −116549.15489 | 7.7768 9.8438 | −0.248 | 0.0126 |
| Our DFT code | r2scan+rvv10 (spin) | 500 | Y2Al32Hg4Sc2O56 | 10.439 | 6 | −116549.15489 | 7.7768 9.8439 | −0.248 | 0.0126 |
| Our DFT code | r2scan+rvv10 (spin) | 500 | Y2Al32Hg4Sc2O56 | 10.439 | 6 | −116549.15489 | 7.7768 9.8439 | −0.248 | 0.0127 |
| Our DFT code | r2scan+rvv10 | 500 | Y2Al32Hg4Sc2O56 | 10.439 | 6 | −116548.65100 | 7.7416 10.3812 | 1.678 | 0.0163 |
| Our DFT code | r2scan+rvv10 (spin) | 500 | Y2Al32Hg4Sc2O56 | 10.439 | 6 | −116548.65100 | 7.7416 10.3811 | 1.678 | 0.0163 |
| Our DFT code | r2scan+rvv10 | 500 | Y2Al32Hg4Sc2O56 | 10.439 | 14 | −116549.15578 | 7.7681 9.8521 | −0.248 | 0.0123 |
| Our DFT code | r2scan+rvv10 | 500 | Y2Hg4Sc2Al32O56 | 10.439 | 6 | −116551.97169 | 7.6183 10.4853 | 0.005 | 0.0124 |
